# More states and competing phases in DFT: Mn2Cu2Sn2O9

DFT here is VASP in r²SCAN+rVV10.

S1098, as DFT relaxed it:
P-1; a 5.383, b 7.974, c 8.813, α 114.9, β 104.9, γ 95.0
Mn 2i 0.473 0.013 0.328
Mn 2i 0.124 0.186 0.651
Cu 2i 0.546 0.453 0.655
Cu 2i 0.745 0.411 0.983
Sn 2i 0.851 0.320 0.320
Sn 2i 0.815 0.833 0.998
O 2i 0.550 0.347 0.134
O 2i 0.571 0.279 0.433
O 2i 0.506 0.244 0.760
O 2i 0.141 0.385 0.553
O 2i 0.103 0.374 0.207
O 2i 0.068 0.325 0.869
O 2i 0.230 0.985 0.463
O 2i 0.248 0.969 0.781
O 2i 0.207 0.987 0.115
Mn has 5 or 6 O at 1.88–2.10 Å; Cu has 4 or 5 O at 1.87–2.24 Å; Sn has 6 O at 2.00–2.13 Å.

The relaxation of S1098 on the coarser k-mesh, printed by the script:
step   energy/eV  volume/Å³  force/(eV/Å)  pressure/GPa  cycles
   1  -355.82337    323.341        0.5214         1.628      33
   2  -355.94065    324.569         0.287         0.037      16
   3  -355.96147    324.089        0.1801        -0.594      17
   4  -355.98433    323.571        0.1446          -0.2      18
   5  -355.98947    323.274        0.0518         0.017      15
   6  -355.99241    323.014        0.0595        -0.026      15
   7  -355.99712    322.004        0.1125         0.441      18
   8  -356.00361    322.343        0.0887         0.012      15
   9  -356.00873    322.292        0.0769         0.491      16
  10    -356.003    323.397        0.2383          -0.1      15
  11  -356.01326    323.181        0.0434         0.021      15
  12  -356.01396    323.361        0.0345         -0.07      15

VASP's OSZICAR for S1098, on the final 7×5×5 k-mesh:
       N       E                     dE             d eps       ncg     rms          rms(c)
DAV:   1     0.781524670443E+04    0.78152E+04   -0.91200E+04109900   0.938E+03
DAV:   2     0.300504576023E+04   -0.48102E+04   -0.41193E+04 89324   0.232E+03
DAV:   3     0.518629347455E+03   -0.24864E+04   -0.23365E+04 94986   0.932E+02
DAV:   4    -0.234409518008E+03   -0.75304E+03   -0.69188E+03113752   0.613E+02
DAV:   5    -0.428491184876E+03   -0.19408E+03   -0.18124E+03115890   0.468E+02
DAV:   6    -0.484597120503E+03   -0.56106E+02   -0.53024E+02119654   0.267E+02    0.749E+01
DAV:   7    -0.363195327146E+03    0.12140E+03   -0.24134E+02105624   0.244E+02    0.829E+01
DAV:   8    -0.360358158286E+03    0.28372E+01   -0.10164E+02 98896   0.207E+02    0.679E+01
DAV:   9    -0.360226241323E+03    0.13192E+00   -0.69801E+01119680   0.911E+01    0.526E+01
DAV:  10    -0.353445520260E+03    0.67807E+01   -0.16971E+01113832   0.840E+01    0.229E+01
DAV:  11    -0.354312543373E+03   -0.86702E+00   -0.16826E+01119680   0.482E+01    0.197E+01
DAV:  12    -0.355492386399E+03   -0.11798E+01   -0.55004E+00118264   0.243E+01    0.178E+01
DAV:  13    -0.356279209639E+03   -0.78682E+00   -0.23447E+00116120   0.179E+01    0.153E+01
DAV:  14    -0.356033289080E+03    0.24592E+00   -0.21897E+00119536   0.214E+01    0.879E+00
DAV:  15    -0.356073655892E+03   -0.40367E-01   -0.98811E-01114296   0.156E+01    0.668E+00
DAV:  16    -0.355945450711E+03    0.12821E+00   -0.50381E-01119632   0.879E+00    0.434E+00
DAV:  17    -0.355962126381E+03   -0.16676E-01   -0.47048E-01118552   0.105E+01    0.336E+00
DAV:  18    -0.356042032499E+03   -0.79906E-01   -0.18948E-01119032   0.455E+00    0.294E+00
DAV:  19    -0.356044347139E+03   -0.23146E-02   -0.14055E-01112424   0.579E+00    0.219E+00
DAV:  20    -0.356033268125E+03    0.11079E-01   -0.99428E-02112168   0.364E+00    0.124E+00
DAV:  21    -0.356030166260E+03    0.31019E-02   -0.43116E-02115728   0.274E+00    0.482E-01
DAV:  22    -0.356031769108E+03   -0.16028E-02   -0.17700E-02118024   0.140E+00    0.372E-01
DAV:  23    -0.356031953770E+03   -0.18466E-03   -0.21091E-03109072   0.559E-01    0.202E-01
DAV:  24    -0.356031996952E+03   -0.43182E-04   -0.86579E-04103904   0.471E-01    0.136E-01
DAV:  25    -0.356032025570E+03   -0.28618E-04   -0.80391E-04101696   0.294E-01    0.672E-02
DAV:  26    -0.356032033957E+03   -0.83867E-05   -0.27282E-04 81120   0.216E-01    0.356E-02
DAV:  27    -0.356032038681E+03   -0.47238E-05   -0.52217E-05 61112   0.740E-02
   1 F= -.35603204E+03 E0= -.35601417E+03  d E =-.357334E-01  mag=    11.9999

S976, as DFT relaxed it:
P1; a 6.185, b 7.618, c 8.271, α 116.9, β 107.1, γ 94.4
Mn 0.685 0.672 0.489
Mn 0.978 0.989 0.112
Mn 0.352 0.338 0.492
Mn 0.018 0.000 0.486
Cu 0.343 0.840 0.301
Cu 0.989 0.500 0.306
Cu 0.649 0.663 0.108
Cu 0.667 0.164 0.301
Sn 0.671 0.165 0.792
Sn 0.340 0.826 0.798
Sn 0.992 0.504 0.797
Sn 0.298 0.326 0.095
O 0.257 0.561 0.052
O 0.732 0.468 0.897
O 0.398 0.119 0.548
O 0.659 0.846 0.378
O 0.953 0.197 0.707
O 0.026 0.828 0.234
O 0.950 0.217 0.051
O 0.399 0.131 0.888
O 0.060 0.782 0.549
O 0.312 0.516 0.382
O 0.609 0.863 0.702
O 0.662 0.479 0.228
O 0.611 0.892 0.053
O 0.066 0.811 0.900
O 0.725 0.452 0.547
O 0.985 0.177 0.371
O 0.266 0.524 0.701
O 0.347 0.153 0.235
Mn has 6 O at 1.90–2.27 Å; Cu has 4 or 6 O at 1.86–2.33 Å; Sn has 6 O at 2.00–2.16 Å.

The relaxation of S976 on the coarser k-mesh, printed by the script:
step   energy/eV  volume/Å³  force/(eV/Å)  pressure/GPa  cycles
   1  -356.20628     319.89        0.3682         1.458      27
   2  -356.24739    321.767        0.0492         -0.05      17
   3  -356.24801    321.817        0.0284        -0.009      17

VASP's OSZICAR for S976, on the final 4×4×4 k-mesh:
       N       E                     dE             d eps       ncg     rms          rms(c)
DAV:   1     0.784148998048E+04    0.78415E+04   -0.90685E+04 44988   0.944E+03
DAV:   2     0.302346464786E+04   -0.48180E+04   -0.41300E+04 36652   0.234E+03
DAV:   3     0.524386126937E+03   -0.24991E+04   -0.23488E+04 38914   0.935E+02
DAV:   4    -0.232366857751E+03   -0.75675E+03   -0.69526E+03 46560   0.612E+02
DAV:   5    -0.427784942986E+03   -0.19542E+03   -0.18216E+03 47398   0.468E+02
DAV:   6    -0.484443022419E+03   -0.56658E+02   -0.53425E+02 48952   0.269E+02    0.752E+01
DAV:   7    -0.358790236994E+03    0.12565E+03   -0.21816E+02 42880   0.242E+02    0.830E+01
DAV:   8    -0.360270208880E+03   -0.14800E+01   -0.34499E+02 43040   0.178E+02    0.735E+01
DAV:   9    -0.360816881182E+03   -0.54667E+00   -0.57927E+01 48960   0.875E+01    0.547E+01
DAV:  10    -0.356517895549E+03    0.42990E+01   -0.16404E+01 47488   0.724E+01    0.292E+01
DAV:  11    -0.355055346512E+03    0.14625E+01   -0.11572E+01 48960   0.426E+01    0.205E+01
DAV:  12    -0.355384468465E+03   -0.32912E+00   -0.76282E+00 47928   0.339E+01    0.185E+01
DAV:  13    -0.355961768812E+03   -0.57730E+00   -0.35647E+00 48152   0.174E+01    0.128E+01
DAV:  14    -0.356721747032E+03   -0.75998E+00   -0.22633E+00 47424   0.180E+01    0.121E+01
DAV:  15    -0.356482692314E+03    0.23905E+00   -0.12321E+00 46320   0.124E+01    0.679E+00
DAV:  16    -0.356313029037E+03    0.16966E+00   -0.57840E-01 46928   0.817E+00    0.451E+00
DAV:  17    -0.356299369192E+03    0.13660E-01   -0.23999E-01 48872   0.625E+00    0.341E+00
DAV:  18    -0.356272238295E+03    0.27131E-01   -0.76105E-02 48872   0.503E+00    0.211E+00
DAV:  19    -0.356251905136E+03    0.20333E-01   -0.70637E-02 48896   0.446E+00    0.108E+00
DAV:  20    -0.356251474231E+03    0.43091E-03   -0.39694E-02 47824   0.217E+00    0.784E-01
DAV:  21    -0.356253720728E+03   -0.22465E-02   -0.23764E-02 46736   0.152E+00    0.720E-01
DAV:  22    -0.356253713128E+03    0.75998E-05   -0.37402E-03 48688   0.613E-01    0.464E-01
DAV:  23    -0.356253722184E+03   -0.90562E-05   -0.12168E-03 44990   0.680E-01    0.254E-01
DAV:  24    -0.356253703028E+03    0.19156E-04   -0.12065E-03 43576   0.669E-01    0.194E-01
DAV:  25    -0.356253846732E+03   -0.14370E-03   -0.17297E-03 43534   0.451E-01    0.127E-01
DAV:  26    -0.356253835879E+03    0.10854E-04   -0.28760E-04 37408   0.190E-01    0.864E-02
DAV:  27    -0.356253807422E+03    0.28457E-04   -0.26974E-05 19086   0.131E-01    0.473E-02
DAV:  28    -0.356253790525E+03    0.16897E-04   -0.70025E-05 26424   0.127E-01    0.261E-02
DAV:  29    -0.356253794943E+03   -0.44188E-05   -0.84353E-05 30496   0.109E-01
   1 F= -.35625379E+03 E0= -.35625379E+03  d E =-.848838E-12  mag=    11.9998

Cu, as DFT relaxed it:
Fm-3m; a 3.561, b 3.561, c 3.561, α 90.0, β 90.0, γ 90.0
Cu 4a 0.000 0.000 0.000
Cu has 12 neighbours at 2.52 Å.

The relaxation of Cu on the coarser k-mesh, printed by the script:
step  energy/eV  volume/Å³  force/(eV/Å)  pressure/GPa  cycles
   1  -10.55191     11.454             0        -2.731       8
   2  -10.55364     11.261             0        -0.175      11
   3  -10.54622     11.261             0         0.395       8
   4  -10.54627     11.286             0        -0.132      12

VASP's OSZICAR for Cu, on the final 16×16×16 k-mesh:
       N       E                     dE             d eps       ncg     rms          rms(c)
DAV:   1    -0.106254154828E+02   -0.10625E+02   -0.66552E-01  6004   0.853E+00    0.321E+00
DAV:   2    -0.105714252997E+02    0.53990E-01   -0.10028E+00  7188   0.109E+01    0.164E+00
DAV:   3    -0.105464818891E+02    0.24943E-01   -0.16833E-01  7212   0.416E+00    0.105E-01
DAV:   4    -0.105470210591E+02   -0.53917E-03   -0.15921E-03  7096   0.243E-01    0.528E-02
DAV:   5    -0.105470347715E+02   -0.13712E-04   -0.20643E-05  6572   0.570E-02    0.272E-02
DAV:   6    -0.105470245210E+02    0.10250E-04   -0.45986E-05  7136   0.574E-02    0.409E-03
DAV:   7    -0.105470248408E+02   -0.31983E-06   -0.86348E-07  6920   0.887E-03    0.235E-03
DAV:   8    -0.105470249001E+02   -0.59231E-07   -0.22248E-08  4140   0.131E-03
   1 F= -.10547025E+02 E0= -.10546271E+02  d E =-.150812E-02

MnSnO4, as DFT relaxed it:
Pbcn; a 4.519, b 11.515, c 4.820, α 90.0, β 90.0, γ 90.0
Mn 4c 0.000 0.064 0.750
Sn 4c 0.500 0.172 0.250
O 8d 0.768 0.050 0.070
O 8d 0.776 0.184 0.594
Mn has 6 O at 1.87–1.89 Å; Sn has 6 O at 2.05–2.08 Å.

The relaxation of MnSnO4 on the coarser k-mesh, printed by the script:
step   energy/eV  volume/Å³  force/(eV/Å)  pressure/GPa  cycles
   1  -302.11611    248.699         0.177         1.828      25
   2  -302.13575    250.731        0.0058         0.352      15
   3  -302.13553    251.206        0.0023         -0.25      15
   4  -302.13549    251.009        0.0016        -0.203      17
   5   -302.1347    250.195        0.0041          0.55      14
   6  -302.13604    250.789        0.0018         0.042      15

VASP's OSZICAR for MnSnO4, on the final 5×5×2 k-mesh:
       N       E                     dE             d eps       ncg     rms          rms(c)
DAV:   1     0.665111549464E+04    0.66511E+04   -0.67236E+04 17808   0.990E+03
DAV:   2     0.259296224835E+04   -0.40582E+04   -0.34783E+04 15136   0.253E+03
DAV:   3     0.492123888824E+03   -0.21008E+04   -0.19647E+04 15848   0.104E+03
DAV:   4    -0.178719725641E+03   -0.67084E+03   -0.61855E+03 18320   0.680E+02
DAV:   5    -0.364297936939E+03   -0.18558E+03   -0.17455E+03 18912   0.526E+02
DAV:   6    -0.414525909544E+03   -0.50228E+02   -0.47885E+02 19584   0.296E+02    0.733E+01
DAV:   7    -0.295119233151E+03    0.11941E+03   -0.14513E+02 15576   0.259E+02    0.354E+01
DAV:   8    -0.300778491891E+03   -0.56593E+01   -0.10256E+02 19584   0.124E+02    0.256E+01
DAV:   9    -0.301341063755E+03   -0.56257E+00   -0.16264E+01 15072   0.138E+02    0.189E+01
DAV:  10    -0.301882522928E+03   -0.54146E+00   -0.21031E+01 19584   0.946E+01    0.883E+00
DAV:  11    -0.302502253784E+03   -0.61973E+00   -0.56743E+00 15944   0.481E+01    0.944E+00
DAV:  12    -0.302737117153E+03   -0.23486E+00   -0.29552E+00 19584   0.188E+01    0.859E+00
DAV:  13    -0.302346985913E+03    0.39013E+00   -0.35543E-01 18120   0.182E+01    0.460E+00
DAV:  14    -0.302140262811E+03    0.20672E+00   -0.12706E+00 19088   0.238E+01    0.176E+00
DAV:  15    -0.302131255789E+03    0.90070E-02   -0.15674E-01 16016   0.103E+01    0.121E+00
DAV:  16    -0.302147606689E+03   -0.16351E-01   -0.81310E-02 19544   0.496E+00    0.552E-01
DAV:  17    -0.302149732073E+03   -0.21254E-02   -0.16612E-02 19536   0.175E+00    0.527E-01
DAV:  18    -0.302150277785E+03   -0.54571E-03   -0.31616E-03 19192   0.926E-01    0.362E-01
DAV:  19    -0.302150433044E+03   -0.15526E-03   -0.88747E-04 19064   0.475E-01    0.112E-01
DAV:  20    -0.302150390897E+03    0.42147E-04   -0.26283E-04 15224   0.579E-01    0.394E-02
DAV:  21    -0.302150404742E+03   -0.13845E-04   -0.29677E-04 15720   0.170E-01    0.249E-02
DAV:  22    -0.302150401919E+03    0.28233E-05   -0.14212E-05  7856   0.865E-02
   1 F= -.30215040E+03 E0= -.30215040E+03  d E =-.604180E-29  mag=    11.9999

MnCu3O4, as DFT relaxed it:
C2/m; a 11.513, b 2.859, c 5.512, α 90.0, β 104.7, γ 90.0
Mn 2d 0.000 0.500 0.500
Cu 4i 0.261 0.000 0.707
Cu 2a 0.000 0.000 0.000
O 4i 0.425 0.000 0.774
O 4i 0.401 0.500 0.336
Mn has 6 O at 1.91–1.92 Å; Cu has 2 or 4 O at 1.82–1.95 Å.

The relaxation of MnCu3O4 on the coarser k-mesh, printed by the script:
step  energy/eV  volume/Å³  force/(eV/Å)  pressure/GPa  cycles
   1  -80.35253     88.203         0.209        -1.512      24
   2  -80.35988      87.17        0.0393          0.08      14
   3  -80.36117     87.309         0.048         0.236      15
   4  -80.36252     87.507        0.0285         0.141      15
   5  -80.36324      87.74        0.0096         0.005      14

VASP's OSZICAR for MnCu3O4, on the final 8×5×4 k-mesh:
       N       E                     dE             d eps       ncg     rms          rms(c)
DAV:   1     0.971736461248E+03    0.97174E+03   -0.44253E+04 19822   0.234E+03
DAV:   2    -0.149748322718E+01   -0.97323E+03   -0.91920E+03 19832   0.863E+02
DAV:   3    -0.114548159814E+03   -0.11305E+03   -0.10832E+03 23117   0.330E+02
DAV:   4    -0.120316631635E+03   -0.57685E+01   -0.56411E+01 24656   0.823E+01
DAV:   5    -0.120489014926E+03   -0.17238E+00   -0.17069E+00 20296   0.123E+01
DAV:   6    -0.120504316229E+03   -0.15301E-01   -0.15250E-01 23128   0.398E+00    0.363E+01
DAV:   7    -0.835981840708E+02    0.36906E+02   -0.10385E+02 20664   0.155E+02    0.408E+01
DAV:   8    -0.826338375228E+02    0.96435E+00   -0.15352E+02 22816   0.148E+02    0.321E+01
DAV:   9    -0.811104665720E+02    0.15234E+01   -0.10049E+01 24000   0.388E+01    0.255E+01
DAV:  10    -0.806004368034E+02    0.51003E+00   -0.34674E+00 20240   0.467E+01    0.166E+01
DAV:  11    -0.805689409957E+02    0.31496E-01   -0.28056E+00 21823   0.331E+01    0.114E+01
DAV:  12    -0.805159632249E+02    0.52978E-01   -0.13606E+00 23488   0.333E+01    0.583E+00
DAV:  13    -0.803942899465E+02    0.12167E+00   -0.29002E-01 23245   0.160E+01    0.347E+00
DAV:  14    -0.803625259205E+02    0.31764E-01   -0.36206E-01 23480   0.159E+01    0.186E+00
DAV:  15    -0.803638670901E+02   -0.13412E-02   -0.11653E-01 21061   0.508E+00    0.148E+00
DAV:  16    -0.803629952159E+02    0.87187E-03   -0.26207E-02 22608   0.440E+00    0.499E-01
DAV:  17    -0.803632490848E+02   -0.25387E-03   -0.68622E-03 23803   0.216E+00    0.268E-01
DAV:  18    -0.803634278430E+02   -0.17876E-03   -0.11403E-03 20848   0.638E-01    0.128E-01
DAV:  19    -0.803634898651E+02   -0.62022E-04   -0.46809E-04 20174   0.356E-01    0.656E-02
DAV:  20    -0.803635197648E+02   -0.29900E-04   -0.71181E-05 20576   0.246E-01    0.388E-02
DAV:  21    -0.803635322912E+02   -0.12526E-04   -0.60356E-05 21888   0.144E-01    0.272E-02
DAV:  22    -0.803635337019E+02   -0.14107E-05   -0.66450E-06 11648   0.702E-02
   1 F= -.80363534E+02 E0= -.80363534E+02  d E =-.702367E-33  mag=     2.0005

Mn3Cu3O8, as DFT relaxed it:
P4332; a 8.228, b 8.228, c 8.228, α 90.0, β 90.0, γ 90.0
Mn 12d 0.625 0.119 0.131
Cu 4b 0.125 0.875 0.375
Cu 8c 0.242 0.242 0.242
O 8c 0.867 0.867 0.867
O 24e 0.099 0.127 0.393
Mn has 6 O at 1.89–1.95 Å; Cu has 4 or 6 O at 1.96–2.09 Å.

The relaxation of Mn3Cu3O8 on the coarser k-mesh, printed by the script:
step   energy/eV  volume/Å³  force/(eV/Å)  pressure/GPa  cycles
   1  -591.47338    581.126        0.2886        -7.056      24
   2  -592.19485    563.827        0.1183        -2.236      14
   3  -592.23972    555.659        0.0503         0.588      15
   4  -592.24945    557.131        0.0162         0.497      16
   5  -592.23442    560.139        0.0259        -0.626      19
   6  -592.24354    558.487        0.0036        -0.472      15
   7   -592.2442    557.829        0.0036        -0.247      17
   8  -592.24971      557.1        0.0045         0.016      17

VASP's OSZICAR for Mn3Cu3O8, on the final 4×4×4 k-mesh:
       N       E                     dE             d eps       ncg     rms          rms(c)
DAV:   1     0.137261742720E+05    0.13726E+05   -0.23506E+05 15930   0.276E+03
DAV:   2     0.247198091456E+04   -0.11254E+05   -0.10578E+05 17850   0.117E+03
DAV:   3    -0.301159743944E+03   -0.27731E+04   -0.25668E+04 24780   0.696E+02
DAV:   4    -0.797390899352E+03   -0.49623E+03   -0.43834E+03 25920   0.345E+02
DAV:   5    -0.887404808692E+03   -0.90014E+02   -0.82254E+02 25455   0.195E+02
DAV:   6    -0.902277742538E+03   -0.14873E+02   -0.14097E+02 26385   0.594E+01    0.922E+01
DAV:   7    -0.599038162006E+03    0.30324E+03   -0.29228E+02 22890   0.183E+02    0.586E+01
DAV:   8    -0.604066362448E+03   -0.50282E+01   -0.16441E+02 24360   0.104E+02    0.726E+01
DAV:   9    -0.598624240547E+03    0.54421E+01   -0.53572E+01 25410   0.518E+01    0.490E+01
DAV:  10    -0.592437292770E+03    0.61869E+01   -0.66251E+00 24360   0.377E+01    0.294E+01
DAV:  11    -0.592302291539E+03    0.13500E+00   -0.14896E+01 25680   0.375E+01    0.179E+01
DAV:  12    -0.592342686251E+03   -0.40395E-01   -0.81434E+00 20985   0.261E+01    0.111E+01
DAV:  13    -0.592480414888E+03   -0.13773E+00   -0.21751E+00 21345   0.131E+01    0.780E+00
DAV:  14    -0.592222847180E+03    0.25757E+00   -0.11196E+00 23835   0.882E+00    0.432E+00
DAV:  15    -0.592333389803E+03   -0.11054E+00   -0.49506E-01 24300   0.637E+00    0.344E+00
DAV:  16    -0.592326763301E+03    0.66265E-02   -0.19322E-01 23340   0.498E+00    0.135E+00
DAV:  17    -0.592331431062E+03   -0.46678E-02   -0.37836E-02 25545   0.137E+00    0.846E-01
DAV:  18    -0.592331542742E+03   -0.11168E-03   -0.98742E-03 23670   0.112E+00    0.385E-01
DAV:  19    -0.592332899098E+03   -0.13564E-02   -0.84233E-03 25035   0.682E-01    0.399E-01
DAV:  20    -0.592332913698E+03   -0.14599E-04   -0.23289E-03 21405   0.390E-01    0.109E-01
DAV:  21    -0.592332983301E+03   -0.69604E-04   -0.68538E-04 19425   0.232E-01    0.121E-01
DAV:  22    -0.592332950341E+03    0.32960E-04   -0.32840E-04 19680   0.138E-01    0.398E-02
DAV:  23    -0.592332958776E+03   -0.84347E-05   -0.93208E-05 14400   0.641E-02
   1 F= -.59233296E+03 E0= -.59223924E+03  d E =-.187442E+00  mag=    32.0009

Mn2CuO4, as DFT relaxed it:
Imma; a 5.721, b 5.746, c 8.746, α 90.0, β 90.0, γ 90.0
Mn 4b 0.500 0.500 0.000
Mn 4c 0.750 0.750 0.750
Cu 4e 0.000 0.250 0.884
O 8h 0.500 0.973 0.749
O 8i 0.774 0.750 0.527
Mn has 6 O at 1.92–2.20 Å; Cu has 4 O at 1.97–2.01 Å.

The relaxation of Mn2CuO4 on the coarser k-mesh, printed by the script:
step   energy/eV  volume/Å³  force/(eV/Å)  pressure/GPa  cycles
   1  -156.24458     144.75        0.1861        -1.454      22
   2  -156.25331     143.56        0.2321         0.248      12
   3  -156.21611    142.762         0.286         1.001      14
   4  -156.22487    143.478        0.3159         0.035      17
   5  -156.26066    143.878        0.1228        -0.464      15
   6  -156.26892    143.513        0.0621         0.314      13
   7  -156.26998    143.731        0.0104        -0.027      15

VASP's OSZICAR for Mn2CuO4, on the final 7×7×8 k-mesh:
       N       E                     dE             d eps       ncg     rms          rms(c)
DAV:   1     0.344920381652E+04    0.34492E+04   -0.65860E+04 88290   0.285E+03
DAV:   2     0.503004718880E+03   -0.29462E+04   -0.28087E+04 91324   0.118E+03
DAV:   3    -0.125879531593E+03   -0.62888E+03   -0.57705E+03128592   0.687E+02
DAV:   4    -0.222274076033E+03   -0.96395E+02   -0.86723E+02134302   0.291E+02
DAV:   5    -0.234978164899E+03   -0.12704E+02   -0.11890E+02133776   0.114E+02
DAV:   6    -0.236758395739E+03   -0.17802E+01   -0.16865E+01134432   0.389E+01    0.441E+01
DAV:   7    -0.156851566746E+03    0.79907E+02   -0.92161E+01115960   0.176E+02    0.191E+01
DAV:   8    -0.155781860310E+03    0.10697E+01   -0.24759E+01128592   0.709E+01    0.145E+01
DAV:   9    -0.156217242027E+03   -0.43538E+00   -0.36515E+00118472   0.353E+01    0.958E+00
DAV:  10    -0.156223187051E+03   -0.59450E-02   -0.74599E-01131328   0.158E+01    0.555E+00
DAV:  11    -0.156255626261E+03   -0.32439E-01   -0.29234E-01108656   0.155E+01    0.375E+00
DAV:  12    -0.156287858816E+03   -0.32233E-01   -0.30011E-01126240   0.117E+01    0.206E+00
DAV:  13    -0.156270480302E+03    0.17379E-01   -0.75678E-02126536   0.726E+00    0.552E-01
DAV:  14    -0.156270111989E+03    0.36831E-03   -0.10806E-02134456   0.131E+00    0.407E-01
DAV:  15    -0.156270696915E+03   -0.58493E-03   -0.70157E-03126104   0.954E-01    0.144E-01
DAV:  16    -0.156271125638E+03   -0.42872E-03   -0.96448E-04126368   0.884E-01    0.131E-01
DAV:  17    -0.156271117692E+03    0.79457E-05   -0.24633E-04129272   0.231E-01    0.887E-02
DAV:  18    -0.156271105214E+03    0.12478E-04   -0.26046E-04125752   0.318E-01    0.231E-02
DAV:  19    -0.156271108886E+03   -0.36716E-05   -0.28629E-05 90280   0.853E-02
   1 F= -.15627111E+03 E0= -.15627017E+03  d E =-.187472E-02  mag=    13.9999

Mn7O12, as DFT relaxed it:
Im-3; a 7.206, b 7.206, c 7.206, α 90.0, β 90.0, γ 90.0
Mn 6b 0.000 0.000 0.500
Mn 8c 0.750 0.250 0.250
O 24g 0.000 0.187 0.686
Mn has 4 or 6 O at 1.90–1.91 Å.

The relaxation of Mn7O12 on the coarser k-mesh, printed by the script:
step   energy/eV  volume/Å³  force/(eV/Å)  pressure/GPa  cycles
   1  -220.86697    188.272         0.034         -1.47      20
   2   -220.8739    186.985        0.0065         0.157      11
   3  -220.87389    187.121        0.0012        -0.046      15

VASP's OSZICAR for Mn7O12, on the final 7×7×7 k-mesh:
       N       E                     dE             d eps       ncg     rms          rms(c)
DAV:   1     0.570619226284E+04    0.57062E+04   -0.81182E+04 14668   0.298E+03
DAV:   2     0.108990486221E+04   -0.46163E+04   -0.43580E+04 14500   0.128E+03
DAV:   3    -0.261485177626E+02   -0.11161E+04   -0.10264E+04 20696   0.846E+02
DAV:   4    -0.279274220081E+03   -0.25313E+03   -0.21063E+03 22104   0.446E+02
DAV:   5    -0.335912017426E+03   -0.56638E+02   -0.51966E+02 20528   0.271E+02
DAV:   6    -0.346289156627E+03   -0.10377E+02   -0.10043E+02 22096   0.924E+01    0.533E+01
DAV:   7    -0.226408495105E+03    0.11988E+03   -0.11264E+02 18704   0.176E+02    0.236E+01
DAV:   8    -0.221826132709E+03    0.45824E+01   -0.78817E+01 21184   0.131E+02    0.176E+01
DAV:   9    -0.221711794094E+03    0.11434E+00   -0.14586E+01 20856   0.111E+02    0.900E+00
DAV:  10    -0.221030191894E+03    0.68160E+00   -0.14370E+00 21800   0.191E+01    0.595E+00
DAV:  11    -0.221041917923E+03   -0.11726E-01   -0.28604E+00 20728   0.327E+01    0.506E+00
DAV:  12    -0.220913494173E+03    0.12842E+00   -0.63323E-01 20016   0.208E+01    0.182E+00
DAV:  13    -0.220894688180E+03    0.18806E-01   -0.11646E-01 21112   0.433E+00    0.969E-01
DAV:  14    -0.220882733811E+03    0.11954E-01   -0.35713E-02 21280   0.356E+00    0.242E-01
DAV:  15    -0.220884739224E+03   -0.20054E-02   -0.83466E-03 21016   0.155E+00    0.270E-01
DAV:  16    -0.220883812860E+03    0.92636E-03   -0.23272E-03 20488   0.127E+00    0.388E-02
DAV:  17    -0.220883860055E+03   -0.47195E-04   -0.60241E-04 21168   0.247E-01    0.203E-02
DAV:  18    -0.220883854464E+03    0.55908E-05   -0.23552E-05 12008   0.156E-01
   1 F= -.22088385E+03 E0= -.22087291E+03  d E =-.218881E-01  mag=    25.0001

Mn3O5, as DFT relaxed it:
P-1; a 4.978, b 5.414, c 7.172, α 108.7, β 92.7, γ 115.7
Mn 2i 0.626 0.765 0.219
Mn 2i 0.630 0.742 0.713
Mn 1g 0.000 0.500 0.500
Mn 1c 0.000 0.500 0.000
O 2i 0.208 0.498 0.739
O 2i 0.022 0.871 0.656
O 2i 0.343 0.890 0.155
O 2i 0.736 0.651 0.936
O 2i 0.410 0.666 0.452
Mn has 6 O at 1.85–2.18 Å.

The relaxation of Mn3O5 on the coarser k-mesh, printed by the script:
step   energy/eV  volume/Å³  force/(eV/Å)  pressure/GPa  cycles
   1   -187.2093    161.493        0.2515         0.806      19
   2  -187.23896    161.799        0.0911        -0.245      14
   3  -187.24313    161.346        0.0367        -0.074      14
   4  -187.24439     161.06        0.0119         0.031      14

VASP's OSZICAR for Mn3O5, on the final 8×7×5 k-mesh:
       N       E                     dE             d eps       ncg     rms          rms(c)
DAV:   1     0.472718676605E+04    0.47272E+04   -0.70728E+04 73172   0.297E+03
DAV:   2     0.833797839444E+03   -0.38934E+04   -0.36858E+04 72620   0.126E+03
DAV:   3    -0.558412729369E+02   -0.88964E+03   -0.82041E+03103964   0.822E+02
DAV:   4    -0.245334027431E+03   -0.18949E+03   -0.15999E+03109720   0.415E+02
DAV:   5    -0.284328112056E+03   -0.38994E+02   -0.36255E+02105592   0.236E+02
DAV:   6    -0.289924673115E+03   -0.55966E+01   -0.53518E+01110128   0.707E+01    0.472E+01
DAV:   7    -0.191148087776E+03    0.98777E+02   -0.94431E+01 94256   0.173E+02    0.209E+01
DAV:   8    -0.187051335455E+03    0.40968E+01   -0.56008E+01105448   0.111E+02    0.134E+01
DAV:   9    -0.187339919990E+03   -0.28858E+00   -0.58435E+00102200   0.671E+01    0.724E+00
DAV:  10    -0.187185447230E+03    0.15447E+00   -0.80195E-01100328   0.137E+01    0.357E+00
DAV:  11    -0.187218483258E+03   -0.33036E-01   -0.50369E-01108016   0.983E+00    0.246E+00
DAV:  12    -0.187246665154E+03   -0.28182E-01   -0.22123E-01 91344   0.140E+01    0.859E-01
DAV:  13    -0.187255061370E+03   -0.83962E-02   -0.23586E-02104696   0.459E+00    0.543E-01
DAV:  14    -0.187253876717E+03    0.11847E-02   -0.78918E-03108584   0.218E+00    0.323E-01
DAV:  15    -0.187255567122E+03   -0.16904E-02   -0.79665E-03104960   0.113E+00    0.145E-01
DAV:  16    -0.187255834158E+03   -0.26704E-03   -0.70739E-04100600   0.519E-01    0.131E-01
DAV:  17    -0.187255800692E+03    0.33467E-04   -0.54107E-04104656   0.394E-01    0.341E-02
DAV:  18    -0.187255797456E+03    0.32358E-05   -0.15934E-04 81256   0.208E-01    0.197E-02
DAV:  19    -0.187255810959E+03   -0.13503E-04   -0.39191E-05 48800   0.138E-01    0.826E-03
DAV:  20    -0.187255810696E+03    0.26302E-06   -0.40507E-06 38496   0.456E-02
   1 F= -.18725581E+03 E0= -.18724518E+03  d E =-.212636E-01  mag=    22.0000

Mn4O7, as DFT relaxed it:
P-1; a 5.492, b 6.484, c 7.273, α 65.5, β 68.4, γ 76.8
Mn 2i 0.187 0.096 0.264
Mn 2i 0.720 0.379 0.394
Mn 2i 0.288 0.639 0.077
Mn 2i 0.175 0.083 0.774
O 2i 0.801 0.065 0.416
O 2i 0.844 0.210 0.718
O 2i 0.980 0.815 0.993
O 2i 0.092 0.391 0.270
O 2i 0.453 0.906 0.870
O 2i 0.402 0.510 0.869
O 2i 0.362 0.332 0.584
Mn has 5 or 6 O at 1.85–2.19 Å.

The relaxation of Mn4O7 on the coarser k-mesh, printed by the script:
step   energy/eV  volume/Å³  force/(eV/Å)  pressure/GPa  cycles
   1  -254.70026    217.992        0.2475        -0.012      19
   2  -254.76496    218.056        0.0588         0.124      13
   3  -254.76735    218.241        0.0107         0.149      13

VASP's OSZICAR for Mn4O7, on the final 5×4×4 k-mesh:
       N       E                     dE             d eps       ncg     rms          rms(c)
DAV:   1     0.667299708519E+04    0.66730E+04   -0.91823E+04 29264   0.298E+03
DAV:   2     0.132300849841E+04   -0.53500E+04   -0.50313E+04 29296   0.128E+03
DAV:   3    -0.937072659376E+01   -0.13324E+04   -0.12250E+04 41568   0.861E+02
DAV:   4    -0.309704340726E+03   -0.30033E+03   -0.25412E+03 44000   0.467E+02
DAV:   5    -0.385235800004E+03   -0.75531E+02   -0.67989E+02 41592   0.287E+02
DAV:   6    -0.398037717453E+03   -0.12802E+02   -0.12254E+02 42936   0.106E+02    0.565E+01
DAV:   7    -0.260719369241E+03    0.13732E+03   -0.12728E+02 38736   0.179E+02    0.247E+01
DAV:   8    -0.255384954274E+03    0.53344E+01   -0.84791E+01 43200   0.126E+02    0.178E+01
DAV:   9    -0.255579127661E+03   -0.19417E+00   -0.14595E+01 41856   0.107E+02    0.969E+00
DAV:  10    -0.254787027468E+03    0.79210E+00   -0.15850E+00 44768   0.238E+01    0.638E+00
DAV:  11    -0.254934615996E+03   -0.14759E+00   -0.30530E+00 42656   0.303E+01    0.569E+00
DAV:  12    -0.254765280827E+03    0.16934E+00   -0.89802E-01 40352   0.283E+01    0.106E+00
DAV:  13    -0.254777978753E+03   -0.12698E-01   -0.20987E-01 42152   0.529E+00    0.412E-01
DAV:  14    -0.254781674542E+03   -0.36958E-02   -0.16121E-02 41720   0.223E+00    0.266E-01
DAV:  15    -0.254782627512E+03   -0.95297E-03   -0.22433E-03 42320   0.732E-01    0.127E-01
DAV:  16    -0.254782942819E+03   -0.31531E-03   -0.46288E-04 42912   0.326E-01    0.732E-02
DAV:  17    -0.254782950182E+03   -0.73634E-05   -0.25955E-04 37936   0.328E-01    0.269E-02
DAV:  18    -0.254782971041E+03   -0.20859E-04   -0.78299E-05 30536   0.199E-01    0.100E-02
DAV:  19    -0.254782971308E+03   -0.26697E-06   -0.68346E-06 14592   0.963E-02
   1 F= -.25478297E+03 E0= -.25478297E+03  d E =-.785023E-08  mag=    28.0000

Further known sources of error: the choice of spin order or orbital filling.
